# Phonons of Sb2O3 in DFT: ZnSb12O19

Calculated with VASP (r²SCAN+rVV10) and phonopy.

## The displacements

| Run | Atom | Displacement (Å) | Energy above the undisplaced cell (meV) | Restoring force over displacement (eV/Å²) | Electronic steps |
| --- | --- | --- | --- | --- | --- |
| 1 | O 1 | −0.0141 0.0000 −0.0141 | 3.09 | 10.523 | 13 |
| 2 | Sb 49 | −0.0200 −0.0000 −0.0000 | 4.97 | 19.860 | 10 |
| 3 | O 1 | 0.0141 0.0000 0.0141 | 3.15 | 11.162 | 12 |
| 4 | Sb 49 | 0.0200 0.0000 0.0000 | 4.29 | 20.119 | 10 |

## The run that the report quotes

```
DAV:   4    -0.120168881850E+04   -0.12591E-01   -0.77875E-02  1792   0.247E+00    0.435E-01
DAV:   5    -0.120168812534E+04    0.69316E-03   -0.11706E-02  1560   0.128E+00    0.291E-01
DAV:   6    -0.120168788034E+04    0.24501E-03   -0.54777E-03  1816   0.574E-01    0.958E-02
DAV:   7    -0.120168795212E+04   -0.71780E-04   -0.68969E-04  1696   0.283E-01    0.620E-02
DAV:   8    -0.120168791741E+04    0.34705E-04   -0.12767E-04  1624   0.116E-01    0.135E-02
DAV:   9    -0.120168792468E+04   -0.72711E-05   -0.28435E-05  1096   0.629E-02    0.829E-03
DAV:  10    -0.120168792301E+04    0.16745E-05   -0.10639E-05   816   0.485E-02
   1 F= -.12016879E+04 E0= -.12016879E+04  d E =-.210966E-13
```

```
  FREE ENERGIE OF THE ION-ELECTRON SYSTEM (eV)
  ---------------------------------------------------
  free  energy   TOTEN  =     -1201.68792301 eV

  energy  without entropy=    -1201.68792301  energy(sigma->0) =    -1201.68792301
 POSITION                                       TOTAL-FORCE (eV/Angst)
 -----------------------------------------------------------------------------------
     -2.08206     -5.55370     -5.55370         0.005211     -0.010034      0.010034
     -2.08206     -0.00000     -0.00000         0.005815     -0.000589      0.000589
     -7.63576     -5.55370     -0.00000        -0.001724      0.005412      0.007034
     -7.63576     -0.00000     -5.55370        -0.001724     -0.007034     -0.005412
    -10.41261     -8.33055     -8.33055        -0.001198      0.001126      0.001030
    -10.41261     -2.77685     -2.77685        -0.001198     -0.001030     -0.001126
     -4.85891     -8.33055     -2.77685         0.064684      0.028678     -0.028678
     -4.85891     -2.77685     -8.33055         0.003768     -0.000286      0.000286
     -5.55370     -5.55370     -9.02534         0.002063      0.000091     -0.002062
     -5.55370     -0.00000     -3.47164         0.003874     -0.008863     -0.001742
     -0.00000     -5.55370     -3.47164        -0.010187     -0.000215     -0.002810
      0.00000      0.00000     -9.02534        -0.000545      0.000554     -0.001663
     -5.55370     -2.08206     -5.55370         0.002063      0.002062     -0.000091
     -5.55370     -7.63576      0.00000         0.003874      0.001742      0.008863
     -0.00000     -2.08206      0.00000        -0.000545      0.001663     -0.000554
     -0.00000     -7.63576     -5.55370        -0.010187      0.002810      0.000215
     -5.55370     -9.02534     -5.55370         0.001634     -0.017544     -0.014282
     -5.55370     -3.47164     -0.00000         0.003966      0.001132     -0.000841
     -0.00000     -9.02534      0.00000        -0.001358      0.000158     -0.001840
      0.00000     -3.47164     -5.55370        -0.007826     -0.005052      0.005433
     -5.55370     -5.55370     -2.08206         0.001634      0.014282      0.017544
     -5.55370      0.00000     -7.63576         0.003966      0.000841     -0.001132
      0.00000     -5.55370     -7.63576        -0.007826     -0.005433      0.005052
      0.00000      0.00000     -2.08206        -0.001358      0.001840     -0.000158
     -8.33055     -8.33055    -10.41261        -0.003230      0.000162      0.003350
     -8.33055     -2.77685     -4.85891        -0.005581      0.003469      0.000959
     -2.77685     -8.33055     -4.85891         0.136262     -0.109879     -0.040949
     -2.77685     -2.77685    -10.41261         0.002179     -0.001723      0.002276
     -8.33055     -8.33055     -6.24849        -0.005780     -0.001069     -0.002397
     -8.33055     -2.77685     -0.69479        -0.002888     -0.001414     -0.001727
     -2.77685     -8.33055     -0.69479         0.016664      0.015935     -0.006330
     -2.77685     -2.77685     -6.24849         0.003850     -0.000865     -0.000152
     -9.02534     -5.55370     -5.55370        -0.007190     -0.001185      0.001185
     -9.02534     -0.00000     -0.00000        -0.003391      0.000890     -0.000890
     -3.47164     -5.55370      0.00000         0.004975     -0.001176     -0.004442
     -3.47164      0.00000     -5.55370         0.004975      0.004442      0.001176
     -8.33055    -10.41261     -8.33055        -0.002888      0.001727      0.001414
     -8.33055     -4.85891     -2.77685        -0.005780      0.002397      0.001069
     -2.77685    -10.41261     -2.77685         0.016664      0.006330     -0.015935
     -2.77685     -4.85891     -8.33055         0.003850      0.000152      0.000865
     -8.33055     -6.24849     -8.33055        -0.005581     -0.000959     -0.003469
     -8.33055     -0.69479     -2.77685        -0.003230     -0.003350     -0.000162
     -2.77685     -6.24849     -2.77685         0.136262      0.040949      0.109879
     -2.77685     -0.69479     -8.33055         0.002179     -0.002276      0.001723
     -6.24849     -8.33055     -8.33055        -0.001647     -0.001596     -0.002323
     -6.24849     -2.77685     -2.77685        -0.001647      0.002323      0.001596
     -0.69479     -8.33055     -2.77685        -0.014101      0.005885     -0.005885
     -0.69479     -2.77685     -8.33055        -0.001651     -0.000732      0.000732
     -4.04491     -7.04249     -4.06491        -0.385895      0.025664     -0.025664
     -4.06491     -1.48879     -9.61861         0.014592     -0.017196      0.017196
     -9.61861     -7.04249     -9.61861         0.023225     -0.017008      0.015377
     -9.61861     -1.48879     -4.06491         0.023225     -0.015377      0.017008
     -4.26564     -4.26564     -1.28806        -0.045184     -0.020534      0.017460
     -4.26564     -9.81934     -6.84176        -0.045184     -0.017460      0.020534
     -9.81934     -4.26564     -6.84176        -0.011951     -0.017944      0.017944
     -9.81934     -9.81934     -1.28806        -0.011829     -0.020190      0.020190
     -1.28806     -4.26564     -4.26564         0.037095      0.008610     -0.019974
     -1.28806     -9.81934     -9.81934         0.016426     -0.020094     -0.017935
     -6.84176     -4.26564     -9.81934         0.016605     -0.020133     -0.020329
     -6.84176     -9.81934     -4.26564         0.037737      0.003292     -0.017807
     -1.28806     -1.28806     -1.28806         0.016426      0.017935      0.020094
     -1.28806     -6.84176     -6.84176         0.037095      0.019974     -0.008610
     -6.84176     -1.28806     -6.84176         0.016605      0.020329      0.020133
     -6.84176     -6.84176     -1.28806         0.037737      0.017807     -0.003292
     -7.04249     -4.06491     -4.06491        -0.007368      0.008889      0.019201
     -7.04249     -9.61861     -9.61861        -0.014871      0.019514      0.017312
     -1.48879     -4.06491     -9.61861        -0.019049      0.019425      0.015636
     -1.48879     -9.61861     -4.06491         0.010934     -0.030908      0.030702
     -7.04249     -7.04249     -7.04249        -0.007368     -0.019201     -0.008889
     -7.04249     -1.48879     -1.48879        -0.014871     -0.017312     -0.019514
     -1.48879     -7.04249     -1.48879         0.010934     -0.030702      0.030908
     -1.48879     -1.48879     -7.04249        -0.019049     -0.015636     -0.019425
     -4.06491     -4.06491     -7.04249         0.007584      0.019144     -0.019144
     -4.06491     -9.61861     -1.48879        -0.021270      0.031440     -0.031440
     -9.61861     -4.06491     -1.48879         0.023956      0.017246     -0.015719
     -9.61861     -9.61861     -7.04249         0.023956      0.015719     -0.017246
     -4.26564     -1.28806     -4.26564        -0.025743      0.019010     -0.013983
     -4.26564     -6.84176     -9.81934        -0.025743      0.013983     -0.019010
     -9.81934     -1.28806     -9.81934        -0.016309      0.018235     -0.018235
     -9.81934     -6.84176     -4.26564        -0.002598      0.018733     -0.018733
 -----------------------------------------------------------------------------------
    total drift:                                0.001774     -0.000506      0.000503
```

## Frequencies at the wave vectors that the supercell holds, in THz

(0.500, 0.500, 0.000): 1.18 1.18 1.51 1.51 2.05 2.05 2.28 2.28 2.40 2.40 2.93 2.93 3.60 3.60 3.88 3.88 4.95 4.95 5.57 5.57 5.69 5.69 5.91 5.91 6.60 6.60 6.92 6.92 7.73 7.73 7.76 7.76 10.07 10.07 10.29 10.29 10.57 10.57 10.65 10.65 10.86 10.86 11.40 11.40 11.42 11.42 13.37 13.37 17.60 17.60 18.05 18.05 18.41 18.41 21.26 21.26 21.97 21.97 22.69 22.69
